# Optical properties: Rb3Li2Tl2Ag2Sb9O27, polymorph S3

The nominal charges in Rb3Li2Tl2Ag2Sb9O27 are Rb +1, Li +1, Tl +1, Ag +1, Sb +5 and O -2.

Optical properties of Rb3Li2Tl2Ag2Sb9O27 in polymorph S3
Structure: S3 (P1), 45 atoms
Method: independent electrons in r²SCAN+rVV10, shifted by 0.76 eV to HSE06's gap
Left out: excitons, local fields (not in the ±; a field response has them), transitions that need a phonon, spin–orbit coupling in the spectrum, bands over 25 eV up
Not converged with the k-mesh: the absorption near the edge, and the lowest peaks

VASP, static dielectric tensor before the shift
     E(ev)        X           Y           Z          XY          YZ          ZX
    0.000000    3.823731    4.031860    3.862765   -0.128311   -0.039743   -0.058511

VASP, HSE06's levels at the band edges (eV)
 k-point     9 :       0.3333    0.3333    0.3333
  band No.  band energies     occupation
    198       2.0695      2.00000
    199       2.7780      2.00000
    200       6.2098      0.00000
    201       6.6014      0.00000
 k-point     1 :       0.0000    0.0000    0.0000
  band No.  band energies     occupation
    198       1.9751      2.00000
    199       2.5377      2.00000
    200       5.5941      0.00000
    201       7.1156      0.00000

Direct transitions in r²SCAN+rVV10, with oscillator strengths f along x, y, z
lowest: 2.223 eV at (0.333, 0, 0.5), (O p 48%, Tl s 34% and Ag d 13%) → (Sb s 37%, O p 35% and O s 15%), f = 0.1076, 0.0675, 0.3063

First and highest prominent peaks of the mean ε₂ below 13 eV
3.32 eV: 0.68, O p → O p 18% and O p → Sb s 14%
9.64 eV: 3.68, O p → O p 21% and O p → Sb p 13%
10.44 eV: 3.63, O p → O p 20% and O p → Sb p 14%

Colour of daylight after 10 µm (CIELAB)
after the shift: L* 100, a* -1, b* 2
with no shift: L* 76, a* 49, b* 129

Values (± is the change between k-meshes, and at least the last digit; the spectrum's two meshes share their count along a₃)
Gap in r²SCAN+rVV10 (eV): 2.06
Gap in HSE06 (eV): 2.82 ± 0.01
Least direct gap after the shift (eV): 2.98 ± 0.01
Gap in HSE06 with r²SCAN's spin–orbit change (eV): 2.80 ± 0.01
Mean electronic permittivity after the shift: 3.64 ± 0.01
Most that the missing bands could add to it, by the sum rule: 0.69
Mean permittivity with no shift: 3.91
Mean index at 589 nm: 1.973 ± 0.003
Birefringence at 589 nm without local fields: 0.096 ± 0.005
Abbe number: 16 ± 1
Energy at which absorption first reaches 1 per µm (eV): 3.04 ± 0.01
Absorption 0.5 eV above the least direct gap (1/µm): 2.9 ± 1.8
Exciton's radius in the hydrogen model (Å): 2.5 (under the model's least radius, 8; binding: no value)
Ideal solar efficiency of a 500 nm film (%): 3.8 ± 0.1
Solar limit of a perfect absorber with the same gap (%): 6.9 ± 0.2

Not in the ±: the search for the band edges left out the ground state's mesh and the spectrum's coarser one. With them r²SCAN+rVV10's least direct gap is 2.15 eV, not 2.22 (3% narrower). After the shift that is 2.91 eV. The spectra and the other values, such as the onset, the colour and any mean, solar efficiency or gap with spin–orbit coupling, keep the first edges

VASP, r²SCAN+rVV10's band edges on each set of k-points (eV; the other values and the pictures go by the last two sets alone)
| k-points | Valence top | Conduction bottom | Gap | Least direct gap |
| --- | --- | --- | --- | --- |
| the ground state's 3×2×2 | 3.275 at (0.333, 0.5, 0.5) | 5.337 at (0, 0, 0) | 2.062 | 2.223 at (0.333, 0, 0.5) |
| the spectrum's coarser 2×2×2 | 3.279 at (0.5, 0.5, 0.5) | 5.337 at (0, 0, 0) | 2.058 | 2.154 at (0.5, 0, 0.5) |
| its finer 3×3×2 | 3.278 at (0.333, 0.333, 0.5) | 5.337 at (0, 0, 0) | 2.059 | 2.223 at (0.333, 0, 0.5) |
| its further single points | 3.275 at (0.333, 0.333, 0.333) | 5.337 at (0, 0, 0) | 2.062 | 2.223 at (0.333, 0, 0.5) |
| all together | 3.279 | 5.337 | 2.058 | 2.154 |

Wall time and hardware
Rough PBE steps, only to start the orbitals (for the spectrum), in VASP at 600 eV, 45 atoms of S3 (P1), 8 k-points, 240 bands: 502 s on 16 CPU cores (AMD EPYC)
r²SCAN+rVV10, self-consistent (for the spectrum), in VASP at 600 eV, 45 atoms of S3 (P1), 8 k-points, 240 bands: 663 s on 16 CPU cores (AMD EPYC)
r²SCAN+rVV10, dielectric function at the held density (for the spectrum), in VASP at 600 eV, 45 atoms of S3 (P1), 8 k-points, 400 bands: 920 s on 16 CPU cores (AMD EPYC)
r²SCAN+rVV10, dielectric function at the held density (for the spectrum), in VASP at 600 eV, 45 atoms of S3 (P1), 10 k-points, 400 bands: 1212 s on 16 CPU cores (AMD EPYC)
r²SCAN+rVV10, dipoles at single k-points at the held density (for the spectrum), in VASP at 600 eV, 45 atoms of S3 (P1), 3 k-points, 256 bands: 303 s on 16 CPU cores (AMD EPYC)
Rough PBE steps, only to start the orbitals (for HSE06's gap), in VASP at 500 eV, 45 atoms of S3 (P1), 8 k-points, 240 bands: 435 s on 16 CPU cores (Intel(R) Xeon(R) Processor)
r²SCAN, self-consistent (for HSE06's gap), in VASP at 500 eV, 45 atoms of S3 (P1), 8 k-points, 240 bands: 625 s on 16 CPU cores (Intel(R) Xeon(R) Processor)
r²SCAN, continued with the band edges' points (for HSE06's gap), in VASP at 500 eV, 45 atoms of S3 (P1), 9 k-points, 240 bands: 378 s on 16 CPU cores (Intel(R) Xeon(R) Processor)
HSE06, self-consistent from converged r²SCAN orbitals (for HSE06's gap), in VASP at 500 eV, 45 atoms of S3 (P1), 9 k-points, 216 bands: 11182 s on 16 CPU cores (Intel(R) Xeon(R) Processor)
Rough PBE steps, only to start the orbitals (for the error bar of HSE06's gap), in VASP at 500 eV, 45 atoms of S3 (P1), 8 k-points, 240 bands: 283 s on 16 CPU cores (AMD EPYC)
r²SCAN, self-consistent (for the error bar of HSE06's gap), in VASP at 500 eV, 45 atoms of S3 (P1), 8 k-points, 240 bands: 196 s on 16 CPU cores (AMD EPYC)
r²SCAN, continued with the band edges' points (for the error bar of HSE06's gap), in VASP at 500 eV, 45 atoms of S3 (P1), 9 k-points, 240 bands: 170 s on 16 CPU cores (AMD EPYC)
HSE06, self-consistent from converged r²SCAN orbitals (for the error bar of HSE06's gap), in VASP at 500 eV, 45 atoms of S3 (P1), 9 k-points, 216 bands: 4679 s on 16 CPU cores (AMD EPYC)
Rough PBE steps, only to start the orbitals (for the spin–orbit change), in VASP at 500 eV, 45 atoms of S3 (P1), 8 k-points, 240 bands: 184 s on 16 CPU cores (AMD EPYC)
r²SCAN, self-consistent (for the spin–orbit change), in VASP at 500 eV, 45 atoms of S3 (P1), 8 k-points, 240 bands: 241 s on 16 CPU cores (AMD EPYC)
r²SCAN, continued with the band edges' points (for the spin–orbit change), in VASP at 500 eV, 45 atoms of S3 (P1), 9 k-points, 240 bands: 245 s on 16 CPU cores (AMD EPYC)
Rough PBE steps, only to start the orbitals of spinors (for the spin–orbit change), in VASP at 500 eV, 45 atoms of S3 (P1), 8 k-points, 480 bands: 1174 s on 16 CPU cores (AMD EPYC)
r²SCAN with spin–orbit coupling, self-consistent (for the spin–orbit change), in VASP at 500 eV, 45 atoms of S3 (P1), 8 k-points, 480 bands: 1707 s on 16 CPU cores (AMD EPYC)
r²SCAN with spin–orbit coupling, continued with the band edges' points (for the spin–orbit change), in VASP at 500 eV, 45 atoms of S3 (P1), 9 k-points, 480 bands: 868 s on 16 CPU cores (AMD EPYC)
